# A pull to the peak of the stress for S53: NiH2BrN

Its self-consistent runs, the preliminary ones and those for corrections included. Energies and band edges depend on the cutoff and k-points, and different programs and functionals share no zero. A gap that is reported also takes in k-points off these meshes
| Program | Functional | Cutoff (eV) | Cell | Å³/atom | k-points | Energy (eV) | Band edges on its mesh (eV) | Pressure (GPa) | Largest force (eV/Å) |
| --- | --- | --- | --- | --- | --- | --- | --- | --- | --- |
| Our DFT code | r2scan+rvv10 (spin) | 500 | Ni8N8H16Br8 | 12.364 | 6 | −72432.09193 | 5.2751 6.3124 | −0.480 | 0.0312 |
| Our DFT code | r2scan+rvv10 (spin) | 500 | Ni8N8H16Br8 | 12.263 | 6 | −72432.11681 | 5.3840 6.3935 | −0.007 | 0.0059 |
| Our DFT code | r2scan+rvv10 (spin) | 500 | Ni8N8H16Br8 | 12.263 | 18 | −72432.11738 | 5.4318 6.3628 | −0.007 | 0.0059 |
| Our DFT code | r2scan+rvv10 (spin) | 500 | Ni8N8H16Br8 | 12.316 | 26 | −72432.10943 | 5.3871 6.2976 | −0.153 | 0.0005 |
| Our DFT code | r2scan+rvv10 (spin) | 500 | Ni8N8H16Br8 | 12.468 | 26 | −72432.09734 | 5.2174 6.1606 | −0.610 | 0.0019 |
| Our DFT code | r2scan+rvv10 (spin) | 500 | Ni8N8H16Br8 | 12.402 | 26 | −72432.10653 | 5.2888 6.2160 | −0.402 | 0.0016 |
| Our DFT code | r2scan+rvv10 (spin) | 500 | Ni8N8H16Br8 | 12.315 | 26 | −72432.10612 | 5.3902 6.3046 | −0.186 | 0.0005 |
| Our DFT code | r2scan+rvv10 (spin) | 500 | Ni8N8H16Br8 | 12.318 | 26 | −72432.11069 | 5.3832 6.2925 | −0.147 | 0.0015 |
| Our DFT code | r2scan+rvv10 (spin) | 500 | Ni8N8H16Br8 | 12.473 | 26 | −72432.01342 | 5.2024 6.1332 | −0.502 | 0.0020 |
| Our DFT code | r2scan+rvv10 (spin) | 500 | Ni8N8H16Br8 | 12.494 | 26 | −72432.01367 | 5.1800 6.1148 | −0.562 | 0.0013 |
| Our DFT code | r2scan+rvv10 (spin) | 500 | Ni8N8H16Br8 | 12.710 | 26 | −72431.72536 | 4.9408 5.9021 | −0.920 | 0.0009 |
| Our DFT code | r2scan+rvv10 (spin) | 500 | Ni8N8H16Br8 | 12.757 | 26 | −72431.72712 | 4.8929 5.8604 | −1.020 | 0.0016 |
| Our DFT code | r2scan+rvv10 (spin) | 500 | Ni8N8H16Br8 | 13.001 | 26 | −72431.30493 | 4.7278 5.6260 | −0.782 | 0.0049 |
| Our DFT code | r2scan+rvv10 (spin) | 500 | Ni8N8H16Br8 | 13.211 | 26 | −72431.35543 | 4.6077 5.4867 | −0.751 | 0.0100 |
| Our DFT code | r2scan+rvv10 (spin) | 500 | Ni8N8H16Br8 | 13.435 | 26 | −72431.37029 | 4.4308 5.3448 | −0.911 | 0.0051 |
| Our DFT code | r2scan+rvv10 (spin) | 500 | Ni8N8H16Br8 | 13.388 | 26 | −72431.37079 | 4.4726 5.3772 | −0.835 | 0.0037 |
| Our DFT code | r2scan+rvv10 (spin) | 500 | Ni8N8H16Br8 | 12.628 | 26 | −72431.89076 | 5.0316 5.9843 | −0.822 | 0.0005 |
| Our DFT code | r2scan+rvv10 (spin) | 500 | Ni8N8H16Br8 | 13.073 | 26 | −72431.53141 | 4.6673 5.5957 | −1.020 | 0.0054 |
| Our DFT code | r2scan+rvv10 (spin) | 500 | Ni8N8H16Br8 | 13.064 | 26 | −72431.53146 | 4.6732 5.6032 | −1.001 | 0.0064 |
| Our DFT code | r2scan+rvv10 (spin) | 500 | Ni8N8H16Br8 | 12.693 | 26 | −72431.81365 | 4.9611 5.9216 | −0.928 | 0.0004 |
| Our DFT code | r2scan+rvv10 (spin) | 500 | Ni8N8H16Br8 | 12.911 | 26 | −72431.62808 | 4.7408 5.7256 | −1.249 | 0.0134 |
| Our DFT code | r2scan+rvv10 (spin) | 500 | Ni8N8H16Br8 | 12.842 | 26 | −72431.63171 | 4.8062 5.7815 | −1.140 | 0.0077 |
| Our DFT code | r2scan+rvv10 (spin) | 500 | Ni8N8H16Br8 | 12.840 | 26 | −72431.63187 | 4.8091 5.7841 | −1.120 | 0.0063 |
| Our DFT code | r2scan+rvv10 (spin) | 500 | Ni8N8H16Br8 | 12.839 | 26 | −72431.63183 | 4.8092 5.7844 | −1.118 | 0.0060 |
